# A shear to the peak of the stress for S1: K4CrIr2O8

Its self-consistent runs, the preliminary ones and those for corrections included. Energies and band edges depend on the cutoff and k-points, and different programs and functionals share no zero. A gap that is reported also takes in k-points off these meshes
| Program | Functional | Cutoff (eV) | Cell | Å³/atom | k-points | Energy (eV) | Band edges on its mesh (eV) | Pressure (GPa) | Largest force (eV/Å) |
| --- | --- | --- | --- | --- | --- | --- | --- | --- | --- |
| Our DFT code | r2scan+rvv10 (spin) | 500 | K8Cr2Ir4O16 | 17.651 | 13 | −75978.69231 |  | −0.274 | 0.7822 |
| Our DFT code | r2scan+rvv10 (spin) | 500 | K8Cr2Ir4O16 | 17.586 | 20 | −75978.71454 | 6.6844 7.1002 | 0.001 | 0.0066 |
| Our DFT code | r2scan+rvv10 (spin) | 500 | K8Cr2Ir4O16 | 17.586 | 68 | −75978.71456 | 6.6845 7.1001 | 0.001 | 0.0066 |
| Our DFT code | r2scan+rvv10 (spin) | 500 | K8Cr2Ir4O16 | 17.586 | 37 | −75978.71459 | 6.6813 7.1014 | 0.001 | 0.0066 |
| Our DFT code | r2scan+rvv10 (spin) | 500 | K8Cr2Ir4O16 | 17.586 | 36 | −75978.71325 | 6.6844 7.0973 | −0.004 | 0.0015 |
| Our DFT code | r2scan+rvv10 (spin) | 500 | K8Cr2Ir4O16 | 17.762 | 36 | −75978.68477 | 6.5570 6.9617 | −0.653 | 0.0018 |
| Our DFT code | r2scan+rvv10 (spin) | 500 | K8Cr2Ir4O16 | 17.762 | 36 | −75978.70248 | 6.6008 7.0176 | −0.347 | 0.0010 |
| Our DFT code | r2scan+rvv10 (spin) | 500 | K8Cr2Ir4O16 | 17.762 | 36 | −75978.70780 | 6.5902 6.9989 | −0.187 | 0.0010 |
| Our DFT code | r2scan+rvv10 (spin) | 500 | K8Cr2Ir4O16 | 17.586 | 36 | −75978.71075 | 6.6839 7.0940 | −0.016 | 0.0013 |
| Our DFT code | r2scan+rvv10 (spin) | 500 | K8Cr2Ir4O16 | 17.586 | 36 | −75978.71021 | 6.6843 7.0982 | −0.003 | 0.0016 |
| Our DFT code | r2scan+rvv10 (spin) | 500 | K8Cr2Ir4O16 | 17.575 | 36 | −75978.71366 | 6.6915 7.1046 | 0.002 | 0.0003 |
| Our DFT code | r2scan+rvv10 (spin) | 500 | K8Cr2Ir4O16 | 17.540 | 36 | −75978.69793 | 6.7189 7.1232 | 0.043 | 0.0008 |
| Our DFT code | r2scan+rvv10 (spin) | 500 | K8Cr2Ir4O16 | 17.593 | 36 | −75978.69872 | 6.6867 7.0889 | 0.001 | 0.0007 |
| Our DFT code | r2scan+rvv10 (spin) | 500 | K8Cr2Ir4O16 | 17.595 | 36 | −75978.69874 | 6.6854 7.0876 | −0.001 | 0.0017 |
| Our DFT code | r2scan+rvv10 (spin) | 500 | K8Cr2Ir4O16 | 17.622 | 36 | −75978.65292 |  | 0.052 | 0.0006 |
| Our DFT code | r2scan+rvv10 (spin) | 500 | K8Cr2Ir4O16 | 17.661 | 36 | −75978.65337 |  | −0.002 | 0.0021 |
| Our DFT code | r2scan+rvv10 (spin) | 500 | K8Cr2Ir4O16 | 17.661 | 36 | −75978.65337 |  | 0.001 | 0.0019 |
| Our DFT code | r2scan+rvv10 (spin) | 500 | K8Cr2Ir4O16 | 17.728 | 36 | −75978.58421 |  | 0.077 | 0.0010 |
| Our DFT code | r2scan+rvv10 (spin) | 500 | K8Cr2Ir4O16 | 17.785 | 36 | −75978.58519 |  | −0.002 | 0.0014 |
| Our DFT code | r2scan+rvv10 (spin) | 500 | K8Cr2Ir4O16 | 17.788 | 36 | −75978.58521 |  | −0.001 | 0.0016 |
| Our DFT code | r2scan+rvv10 (spin) | 500 | K8Cr2Ir4O16 | 17.914 | 36 | −75978.50254 |  | 0.046 | 0.0005 |
| Our DFT code | r2scan+rvv10 (spin) | 500 | K8Cr2Ir4O16 | 17.958 | 36 | −75978.50321 |  | −0.004 | 0.0010 |
| Our DFT code | r2scan+rvv10 (spin) | 500 | K8Cr2Ir4O16 | 17.956 | 36 | −75978.50325 |  | −0.003 | 0.0010 |
| Our DFT code | r2scan+rvv10 (spin) | 500 | K8Cr2Ir4O16 | 17.954 | 36 | −75978.50328 |  | −0.001 | 0.0017 |
| Our DFT code | r2scan+rvv10 (spin) | 500 | K8Cr2Ir4O16 | 18.120 | 36 | −75978.41473 |  | 0.020 | 0.0010 |
| Our DFT code | r2scan+rvv10 (spin) | 500 | K8Cr2Ir4O16 | 18.121 | 36 | −75978.41517 |  | 0.002 | 0.0009 |
| Our DFT code | r2scan+rvv10 (spin) | 500 | K8Cr2Ir4O16 | 18.115 | 36 | −75978.41524 |  | 0.001 | 0.0017 |
| Our DFT code | r2scan+rvv10 (spin) | 500 | K8Cr2Ir4O16 | 18.277 | 36 | −75978.32427 |  | −0.024 | 0.0009 |
| Our DFT code | r2scan+rvv10 (spin) | 500 | K8Cr2Ir4O16 | 18.235 | 36 | −75978.32468 |  | −0.008 | 0.0009 |
| Our DFT code | r2scan+rvv10 (spin) | 500 | K8Cr2Ir4O16 | 18.144 | 36 | −75978.32615 |  | −0.041 | 0.0005 |
| Our DFT code | r2scan+rvv10 (spin) | 500 | K8Cr2Ir4O16 | 17.958 | 36 | −75978.33948 |  | −0.179 | 0.0007 |
| Our DFT code | r2scan+rvv10 (spin) | 500 | K8Cr2Ir4O16 | 17.770 | 36 | −75978.34875 |  | −0.095 | 0.0008 |
| Our DFT code | r2scan+rvv10 (spin) | 500 | K8Cr2Ir4O16 | 17.756 | 36 | −75978.34972 |  | 0.013 | 0.0020 |
| Our DFT code | r2scan+rvv10 (spin) | 500 | K8Cr2Ir4O16 | 17.764 | 36 | −75978.34987 |  | 0.005 | 0.0015 |
| Our DFT code | r2scan+rvv10 (spin) | 500 | K8Cr2Ir4O16 | 17.771 | 36 | −75978.34993 |  | −0.002 | 0.0010 |
| Our DFT code | r2scan+rvv10 (spin) | 500 | K8Cr2Ir4O16 | 17.769 | 36 | −75978.34994 |  | 0.000 | 0.0010 |
| Our DFT code | r2scan+rvv10 (spin) | 500 | K8Cr2Ir4O16 | 18.035 | 36 | −75978.45970 |  | −0.001 | 0.0010 |
| Our DFT code | r2scan+rvv10 (spin) | 500 | K8Cr2Ir4O16 | 18.196 | 36 | −75978.37021 |  | −0.007 | 0.0006 |
| Our DFT code | r2scan+rvv10 (spin) | 500 | K8Cr2Ir4O16 | 18.180 | 36 | −75978.37025 |  | −0.001 | 0.0009 |
| Our DFT code | r2scan+rvv10 (spin) | 500 | K8Cr2Ir4O16 | 18.166 | 36 | −75978.37026 |  | −0.004 | 0.0009 |
| Our DFT code | r2scan+rvv10 (spin) | 500 | K8Cr2Ir4O16 | 18.137 | 36 | −75978.37005 |  | −0.001 | 0.0004 |
| Our DFT code | r2scan+rvv10 (spin) | 500 | K8Cr2Ir4O16 | 18.119 | 36 | −75978.36987 |  | −0.004 | 0.0020 |
| Our DFT code | r2scan+rvv10 (spin) | 500 | K8Cr2Ir4O16 | 18.028 | 36 | −75978.37069 |  | −0.053 | 0.0008 |
| Our DFT code | r2scan+rvv10 (spin) | 500 | K8Cr2Ir4O16 | 17.878 | 36 | −75978.37760 |  | −0.085 | 0.0006 |
| Our DFT code | r2scan+rvv10 (spin) | 500 | K8Cr2Ir4O16 | 17.701 | 36 | −75978.37082 |  | 0.067 | 0.0015 |
| Our DFT code | r2scan+rvv10 (spin) | 500 | K8Cr2Ir4O16 | 17.810 | 36 | −75978.37891 |  | −0.031 | 0.0012 |
| Our DFT code | r2scan+rvv10 (spin) | 500 | K8Cr2Ir4O16 | 17.788 | 36 | −75978.37922 |  | −0.013 | 0.0006 |
| Our DFT code | r2scan+rvv10 (spin) | 500 | K8Cr2Ir4O16 | 17.770 | 36 | −75978.37942 |  | −0.001 | 0.0010 |
| Our DFT code | r2scan+rvv10 (spin) | 500 | K8Cr2Ir4O16 | 18.075 | 36 | −75978.43758 |  | −0.001 | 0.0008 |
| Our DFT code | r2scan+rvv10 (spin) | 500 | K8Cr2Ir4O16 | 18.156 | 36 | −75978.39279 |  | −0.004 | 0.0020 |
| Our DFT code | r2scan+rvv10 (spin) | 500 | K8Cr2Ir4O16 | 18.146 | 36 | −75978.39278 |  | 0.001 | 0.0016 |
